# The study of a defect in HSE06 for F3-1: Th4Sc2Pd2O13

Its self-consistent runs, the preliminary ones and those for corrections included. Energies and band edges depend on the cutoff and k-points, and different programs and functionals share no zero. A gap that is reported also takes in k-points off these meshes
| Program | Functional | Cutoff (eV) | Cell | Å³/atom | k-points | Energy (eV) | Band edges on its mesh (eV) | Pressure (GPa) | Largest force (eV/Å) |
| --- | --- | --- | --- | --- | --- | --- | --- | --- | --- |
| Our DFT code | r2scan+rvv10 | 500 | Pd2Sc2Th4O13 | 13.325 | 13 | −78636.52968 | 11.8212 14.1625 | −0.327 | 0.0289 |
| Our DFT code | r2scan+rvv10 | 500 | Pd2Sc2Th4O13 | 13.300 | 13 | −78636.53035 | 11.8496 14.1938 | 0.004 | 0.0067 |
| Our DFT code | r2scan+rvv10 | 500 | Pd2Sc2Th4O13 | 13.300 | 48 | −78636.53029 | 11.8522 14.2078 | 0.005 | 0.0067 |
| Our DFT code | r2scan (the frozen core as stored) | 500 | Pd2Sc2Th4O13 | 13.300 | 13 | −78658.52163 | 11.8709 14.2231 | 1.612 | 0.0256 |
| Our DFT code | r2scan (the frozen core as stored) | 500 | Pd2Sc2Th4O13 | 13.300 | 48 | −78658.52157 | 11.8734 14.2369 | 1.612 | 0.0255 |
| Our DFT code | r2scan (the frozen core as stored) | 500 | Pd2Sc2Th4O13 | 13.300 | 48 | −78658.52157 | 11.8734 14.2369 |  |  |
| Our DFT code | hse06 (the frozen core as stored) | 500 | Pd2Sc2Th4O13 | 13.300 | 13 | −78574.09326 | 10.9983 14.8355 |  |  |
| Our DFT code | r2scan (the frozen core as stored) | 500 | Pd2Sc2Th4O13 | 13.300 | 29 | −78658.52154 | 11.8734 14.2231 | 1.612 | 0.0255 |
| VASP | r2scan | 420 | Pd2Sc2Th4O13 | 13.300 | 29 | −510.71359 |  | −0.294 | 0.0772 |
| VASP | r2scan+rvv10 | 420 | Pd2Sc2Th4O13 | 13.300 | 29 | −506.63007 |  | −1.646 | 0.0944 |
| Our DFT code | r2scan | 500 | Pd2Sc2Th4O13 | 13.300 | 13 | −78658.51847 | 11.8705 14.2233 | 1.605 | 0.0227 |
| Our DFT code | r2scan | 500 | Pd2Sc2Th4O13 | 13.300 | 48 | −78658.51842 | 11.8730 14.2372 | 1.605 | 0.0226 |
| Our DFT code | r2scan | 500 | Pd2Sc2Th4O13 | 13.300 | 13 | −78658.51847 | 11.8705 14.2233 |  |  |
| Our DFT code | r2scan | 500 | Pd2Sc2Th4O13 | 13.300 | 25 | −78658.51835 | 11.8730 14.2233 |  |  |

Its other runs
| Program | Run | Functional | Cutoff or basis | Atoms | k-mesh | Charge | Energy (eV) | Levels round the gap (eV) |
| --- | --- | --- | --- | --- | --- | --- | --- | --- |
| VASP | supercell | pbesol | 300 eV | 63 | one point |  | −573.04359 | 5.451 5.460 7.566 7.667 |
| VASP | supercell | pbesol | 300 eV | 63 | one point | -1 | −562.18606 | 5.213 5.486 7.333 7.437 |
| VASP | supercell | pbesol | 300 eV | 63 | one point | -1 | −562.45699 | 5.235 5.349 7.335 7.428 |
| VASP | supercell | pbesol | 300 eV | 63 | one point | +1 | −572.87947 | 5.098 5.110 5.141 7.274 |
| VASP | supercell | pbesol | 300 eV | 63 | one point | +1 | −572.86396 | 5.078 5.094 5.123 7.264 |
| VASP | supercell | pbesol | 300 eV | 63 | one point | +1 | −572.11328 | 5.238 5.282 7.276 7.355 |
| VASP | supercell | pbesol | 300 eV | 63 | one point | -1 | −558.08832 | 5.757 6.703 7.341 7.388 |
| VASP | supercell | pbesol | 300 eV | 63 | one point |  | −567.75381 | 5.170 5.192 7.296 7.410; 5.205 5.231 5.270 7.320 |
| VASP | supercell | pbesol | 300 eV | 63 | one point |  | −565.08558 | 5.287 6.685 7.354 7.422; 5.364 5.404 7.312 7.358 |
| VASP | supercell | pbesol | 300 eV | 63 | one point |  | −567.75118 | 5.156 5.179 7.292 7.404; 5.200 5.228 5.259 7.317 |
| VASP | supercell | r2scan+rvv10 | 420 eV | 63 | one point |  | −1519.84824 | 5.048 5.058 7.514 7.620 |
| VASP | supercell | r2scan+rvv10 | 420 eV | 63 | one point | -1 | −1448.77463 | 4.826 4.943 7.274 7.371 |
| VASP | supercell | r2scan+rvv10 | 420 eV | 63 | one point | +1 | −1457.85210 | 4.856 4.904 7.214 7.324 |
| VASP | supercell | r2scan+rvv10 | 420 eV | 63 | one point |  | −1453.73647 | 4.824 4.856 7.210 7.333; 4.836 4.865 4.953 7.266 |
| VASP | supercell distorted for a carrier | pbesol | 300 eV | 63 | one point | -1 | −562.17224 | 5.447 5.757 7.296 7.468 |
| VASP | supercell distorted for a carrier | pbesol | 300 eV | 63 | one point | -1 | −562.14912 | 5.611 5.915 7.289 7.372 |
| VASP | supercell distorted for a carrier | pbesol | 300 eV | 63 | one point | -1 | −562.07905 | 5.695 5.998 7.309 7.383 |
| VASP | supercell distorted for a carrier | pbesol | 300 eV | 63 | one point | -1 | −561.47394 | 5.243 5.958 7.237 7.342 |
| VASP | supercell distorted for a carrier | pbesol | 300 eV | 63 | one point | -1 | −562.04211 | 5.686 6.049 7.318 7.399 |
| VASP | supercell distorted for a carrier | r2scan+rvv10 | 420 eV | 63 | one point | -1 | −1448.46238 | 5.296 5.557 7.226 7.311 |
| VASP | supercell distorted for a carrier | r2scan+rvv10 | 420 eV | 63 | one point | -1 | −1448.48853 | 5.080 5.379 7.257 7.428 |
| VASP | supercell | pbesol | 300 eV | 63 | one point | -1 | −562.45916 | 5.236 5.343 7.336 7.428 |
| VASP | supercell | pbesol | 300 eV | 63 | one point | -1 | −562.46262 | 5.231 5.333 7.331 7.426 |
| VASP | supercell | pbesol | 300 eV | 63 | one point |  | −573.04228 | 5.448 5.458 7.563 7.665 |
| VASP | supercell | hse06 | 420 eV | 63 | one point | +1 | −665.25080 | 3.983 4.025 7.847 7.968 |
| VASP | supercell | hse06 | 420 eV | 63 | one point |  | −666.25321 | 4.164 4.180 8.152 8.251 |
| VASP | supercell | hse06 | 420 eV | 63 | one point | -1 | −655.90932 | 3.951 4.063 7.905 7.998 |
| VASP | supercell | hse06 | 420 eV | 63 | one point |  | −660.50356 | 3.950 3.982 7.802 7.950; 3.955 3.985 5.084 7.890 |
